# Carrier masses: LiAgH2O2, polymorph S3

The nominal charges in LiAgH2O2 are Li +1, Ag +1, H +1 and O -2.

Band edges (VASP, r²SCAN with spin–orbit coupling; interpolated by BoltzTraP2)
| State | Share that it stands for at 300 K | k-points | Valence top (eV) | Conduction bottom (eV) | Gap (eV) | Fit's miss at held-out points (meV) |
| --- | --- | --- | --- | --- | --- | --- |
| S3 | 1.00 | 636 | 1.942 | 4.046 | 2.103 | 1.7 |

Effective masses at 300 K and a net doping of 10¹⁷ per cm³, in mₑ (BoltzTraP2; the conductivity mass is the harmonic mean of three perpendicular axes; k and [u v w], a lattice direction within 8°, refer to the cell that was run, which may be oblique and unlike the conventional one, and directions in round brackets are Cartesian in its frame; ± is the largest change with a tenth of the k-points left out)
| State | Carriers | Edge's character in the run that relaxed the cell | Edge at k | Valleys there, with spin | Band's width (eV) | Conductivity mass | Lightest | Heaviest | Density-of-states mass |
| --- | --- | --- | --- | --- | --- | --- | --- | --- | --- |
| S3 | holes | Ag d 62%, O p 33% | (0.5, 0, 0.5) | 4 | 1.17 | 1.29 ± 0.01 | 0.71 along [0 −1 0] | 4.6 along [−2 0 −1] | 4.7 |
| S3 | electrons | Ag d 46%, O p 22%, O s 17%, Ag s 10% | (0, 0, 0) | 2 | 1.32 | 0.670 ± 0.001 | 0.34 along (0.98, 0.00, 0.18) | 1.3 along [−1 0 0] | 0.82 |

The undoped crystal, with the gap for atoms at rest widened by 2.02 eV, as the dielectric-dependent hybrid of r²SCAN widens it
| State | T (K) | Gap (eV) | N_c (per cm³) | N_v (per cm³) | Carriers of each kind (per cm³) |
| --- | --- | --- | --- | --- | --- |
| S3 | 300 | 4.12 | 1.9×10¹⁹ | 2.5×10²⁰ | 1.8×10⁻¹⁵ |
| S3 | 600 | 4.12 | 5.5×10¹⁹ | 7.2×10²⁰ | 1000 |
| S3 | 900 | 4.12 | 1.0×10²⁰ | 1.3×10²¹ | 1.1×10⁹ |

The doped crystal at 300 K with one time between collisions (none for a conductivity mass over 3, and no Hall factor across an axis with such a mass)
| State | Carriers | Hall factor at 10¹⁷, for a field along the lightest, middle and heaviest axes |
| --- | --- | --- |
| S3 | holes | none, none, 0.78 |
| S3 | electrons | 1.00, 1.00, 1.00 |

No mobility from the Boltzmann equation
For holes and electrons: It would need the static permittivity and the elastic constants of this cell from DFT.

Wall time and hardware
VASP, r²SCAN with spin–orbit coupling, the density and the bands at 636 k-points, with their fit; 24 atoms; 6361 s on 60 CPUs (AMD EPYC)
BoltzTraP2, four fits of the bands with their transport sums; 24 atoms; 53 s on 4 CPUs (AMD EPYC)
BoltzTraP2, one fit with the sums for the Hall factor; 24 atoms; 14 s on 16 CPUs (AMD EPYC)
